# A search for the first reaction for F1-1: Sr2SnB12O21

Its self-consistent runs, the preliminary ones and those for corrections included. Energies and band edges depend on the cutoff and k-points, and different programs and functionals share no zero
| Program | Functional | Cutoff (eV) | Cell | Å³/atom | k-points | Energy (eV) | Pressure (GPa) | Largest force (eV/Å) |
| --- | --- | --- | --- | --- | --- | --- | --- | --- |
| VASP | r2scan+rvv10 (spin) | 500 | Sn2B8O14 | 8.520 | 12 | −245.70216 |  | 0.1431 |
| VASP | r2scan+rvv10 | 600 | Sn2B8O14 | 8.464 | 8 | −245.71317 | −0.072 | 0.0185 |
| VASP | r2scan+rvv10 | 600 | Sn2B8O14 | 8.464 | 27 | −245.71226 | −0.070 | 0.0182 |
| VASP | r2scan+rvv10 (spin) | 500 | Sr2B8O14 | 8.378 | 12 | −247.12057 |  | 0.0966 |
| VASP | r2scan+rvv10 | 600 | Sr2B8O14 | 8.302 | 8 | −247.12100 | −0.023 | 0.0155 |
| VASP | r2scan+rvv10 | 600 | Sr2B8O14 | 8.302 | 27 | −247.12127 | −0.022 | 0.0155 |
| VASP | r2scan+rvv10 (spin) | 500 | Al10O16 | 9.125 | 8 | −240.58110 |  | 0.3450 |
| VASP | r2scan+rvv10 (spin) | 600 | Al10O16 | 9.067 | 8 | −240.60409 | 0.069 | 0.0064 |
| VASP | r2scan+rvv10 | 500 | Al10O16 | 9.067 | 10 | −240.20850 |  | 0.4607 |
| VASP | r2scan+rvv10 (spin) | 500 | Al10O16 | 9.067 | 10 | −240.61186 |  | 0.0063 |
| VASP | r2scan+rvv10 (spin) | 500 | Al10O16 | 9.067 | 10 | −240.59540 |  | 0.0713 |
| VASP | r2scan+rvv10 (spin) | 500 | Al10O16 | 9.067 | 18 | −240.40104 |  | 0.2471 |
| VASP | r2scan+rvv10 (spin) | 600 | Al10O16 | 9.067 | 24 | −240.60616 | 0.078 | 0.0062 |
| VASP | r2scan+rvv10 (spin) | 500 | Al4O6 | 8.514 | 13 | −95.09788 |  | 0.0292 |
| VASP | r2scan+rvv10 | 600 | Al4O6 | 8.441 | 10 | −95.10422 | 0.030 | 0.0027 |
| VASP | r2scan+rvv10 | 600 | Al4O6 | 8.441 | 32 | −95.10554 | 0.064 | 0.0028 |
| VASP | r2scan+rvv10 (spin) | 500 | Al4O6 | 9.364 | 20 | −94.79500 |  | 0.0631 |
| VASP | r2scan+rvv10 | 600 | Al4O6 | 9.300 | 13 | −94.79479 | 0.026 | 0.0050 |
| VASP | r2scan+rvv10 | 600 | Al4O6 | 9.300 | 69 | −94.79680 | 0.010 | 0.0049 |
| VASP | r2scan+rvv10 (spin) | 500 | Al16O24 | 8.998 | 8 | −379.15759 |  | 0.0680 |
| VASP | r2scan+rvv10 | 600 | Al16O24 | 8.921 | 6 | −379.18509 | −0.020 | 0.0148 |
| VASP | r2scan+rvv10 | 600 | Al16O24 | 8.921 | 18 | −379.18873 | 0.034 | 0.0150 |
| VASP | r2scan+rvv10 (spin) | 500 | Al2B2O6 | 7.938 | 13 | −92.71941 |  | 0.0480 |
| VASP | r2scan+rvv10 | 600 | Al2B2O6 | 7.857 | 10 | −92.73352 | −0.085 | 0.0021 |
| VASP | r2scan+rvv10 | 600 | Al2B2O6 | 7.857 | 32 | −92.73327 | −0.084 | 0.0017 |
| VASP | r2scan+rvv10 (spin) | 500 | Al4B4Sn4O16 | 11.431 | 9 | −318.02699 |  | 0.0961 |
| VASP | r2scan+rvv10 | 600 | Al4B4Sn4O16 | 11.210 | 6 | −318.11093 | 0.138 | 0.0242 |
| VASP | r2scan+rvv10 | 600 | Al4B4Sn4O16 | 11.210 | 20 | −318.10896 | 0.136 | 0.0252 |
